# Tests for magnetic moments: SrNb5Pt3

SrNb5Pt3 is treated as an alloy, with no charges.

Our DFT code, spin-polarised r²SCAN, polymorph F2 (state F2-1), seeded moments: parallel (some lines and columns)
Crystal: 36 atoms, lattice volume = 668.612 Å³
Starting moments: Σ|m| = 36 μB on 36 of 36 sites
SCF iter   1: F=-254998.415121 eV  dr2=1.08e3  M=9.965 μB ∫|m|=10.006 μB
SCF iter   2: F=-255732.140902 eV  dr2=2.48e2  M=6.089 μB ∫|m|=6.241 μB
SCF iter  17: F=-255950.215006 eV  dr2=3.69e-3  M=0.373 μB ∫|m|=0.488 μB
SCF iter  32: F=-255950.219825 eV  dr2=4.92e-9  M=0.001 μB ∫|m|=0.001 μB
SCF converged after 32 iterations
Magnetization: 0.0011 μB (258.0005 up, 257.9995 down)
Absolute magnetization: 0.0014 μB (∫|ρ↑−ρ↓|, with the PAW one-centre terms)
E sigma→0 (E₀):  -255950.155299 eV

Our DFT code, spin-polarised r²SCAN, polymorph F2 (state F2-1), seeded moments: opposed 1 (some lines and columns)
Crystal: 36 atoms, lattice volume = 668.612 Å³
Starting moments: Σ|m| = 36 μB on 36 of 36 sites
SCF iter   1: F=-255005.548436 eV  dr2=1.08e3  M=0.396 μB ∫|m|=12.886 μB
SCF iter   2: F=-255728.093607 eV  dr2=2.52e2  M=0.007 μB ∫|m|=8.860 μB
SCF iter  16: F=-255950.219824 eV  dr2=6.81e-6  M=0.007 μB ∫|m|=0.529 μB
SCF iter  31: F=-255950.219896 eV  dr2=7.38e-10  M=-0.001 μB ∫|m|=0.386 μB
SCF converged after 31 iterations
Magnetization: -0.0005 μB (257.9997 up, 258.0003 down)
Absolute magnetization: 0.3886 μB (∫|ρ↑−ρ↓|, with the PAW one-centre terms)
E sigma→0 (E₀):  -255950.155884 eV

Our DFT code, spin-polarised r²SCAN, polymorph F2 (state F2-1), seeded moments: opposed 2 (some lines and columns)
Crystal: 36 atoms, lattice volume = 668.612 Å³
Starting moments: Σ|m| = 36 μB on 36 of 36 sites
SCF iter   1: F=-254995.144851 eV  dr2=1.09e3  M=0.148 μB ∫|m|=11.589 μB
SCF iter   2: F=-255731.963814 eV  dr2=2.48e2  M=0.741 μB ∫|m|=8.423 μB
SCF iter  25: F=-255950.219777 eV  dr2=4.37e-5  M=0.030 μB ∫|m|=0.038 μB
SCF iter  49: F=-255950.219826 eV  dr2=5.38e-10  M=0.000 μB ∫|m|=0.013 μB
SCF converged after 49 iterations
Magnetization: 0.0001 μB (258.0000 up, 258.0000 down)
Absolute magnetization: 0.0130 μB (∫|ρ↑−ρ↓|, with the PAW one-centre terms)
E sigma→0 (E₀):  -255950.155299 eV

Fixed total moments in r²SCAN, polymorph F2 (state F2-1)
M (μB a cell)  E (eV)         above M = 0 (meV a cell)
0.9            -255950.1513   4.00
1.8            -255950.1528   2.50
3.6            -255950.10966  45.64
7.2            -255949.75571  399.59
14.4           -255948.0655   2089.79

Our DFT code, spin-polarised r²SCAN, polymorph S16, seeded moments: parallel (some lines and columns)
Crystal: 36 atoms, lattice volume = 691.177 Å³
Starting moments: Σ|m| = 36 μB on 36 of 36 sites
SCF iter   1: F=-253785.396817 eV  dr2=2.34e3  M=12.929 μB ∫|m|=12.935 μB
SCF iter   2: F=-255781.542062 eV  dr2=2.01e2  M=5.450 μB ∫|m|=5.578 μB
SCF iter  14: F=-255950.122754 eV  dr2=4.24e-4  M=-0.005 μB ∫|m|=0.066 μB
SCF iter  27: F=-255950.123113 eV  dr2=1.50e-10  M=0.000 μB ∫|m|=0.001 μB
SCF converged after 27 iterations
Magnetization: 0.0002 μB (258.0001 up, 257.9999 down)
Absolute magnetization: 0.0011 μB (∫|ρ↑−ρ↓|, with the PAW one-centre terms)
E sigma→0 (E₀):  -255950.058011 eV

Our DFT code, spin-polarised r²SCAN, polymorph S16, seeded moments: opposed 1 (some lines and columns)
Crystal: 36 atoms, lattice volume = 691.177 Å³
Starting moments: Σ|m| = 36 μB on 36 of 36 sites
SCF iter   1: F=-253802.777746 eV  dr2=2.33e3  M=-0.120 μB ∫|m|=14.582 μB
SCF iter   2: F=-255773.776427 eV  dr2=2.08e2  M=0.669 μB ∫|m|=9.091 μB
SCF iter  12: F=-255950.116078 eV  dr2=5.20e-3  M=-0.007 μB ∫|m|=0.359 μB
SCF iter  23: F=-255950.123113 eV  dr2=5.69e-9  M=-0.000 μB ∫|m|=0.002 μB
SCF converged after 23 iterations
Magnetization: -0.0004 μB (257.9998 up, 258.0002 down)
Absolute magnetization: 0.0016 μB (∫|ρ↑−ρ↓|, with the PAW one-centre terms)
E sigma→0 (E₀):  -255950.058011 eV

Our DFT code, spin-polarised r²SCAN, polymorph S16, seeded moments: opposed 2 (some lines and columns)
Crystal: 36 atoms, lattice volume = 691.177 Å³
Starting moments: Σ|m| = 36 μB on 36 of 36 sites
SCF iter   1: F=-253790.129306 eV  dr2=2.34e3  M=0.003 μB ∫|m|=13.342 μB
SCF iter   2: F=-255772.854370 eV  dr2=2.09e2  M=-0.538 μB ∫|m|=8.141 μB
SCF iter  13: F=-255950.120086 eV  dr2=7.93e-4  M=-0.012 μB ∫|m|=0.193 μB
SCF iter  25: F=-255950.123113 eV  dr2=4.71e-10  M=-0.000 μB ∫|m|=0.002 μB
SCF converged after 25 iterations
Magnetization: -0.0004 μB (257.9998 up, 258.0002 down)
Absolute magnetization: 0.0017 μB (∫|ρ↑−ρ↓|, with the PAW one-centre terms)
E sigma→0 (E₀):  -255950.058011 eV

Fixed total moments in r²SCAN, polymorph S16
M (μB a cell)  E (eV)         above M = 0 (meV a cell)
0.9            -255950.05189  6.12
1.8            -255950.03051  27.51
3.6            -255949.92022  137.79
7.2            -255949.43354  624.47
14.4           -255947.51754  2540.48
